# A search for surface states for S1806: AlAsXeO5

Its self-consistent runs, the preliminary ones and those for corrections included. Energies and band edges depend on the cutoff and k-points, and different programs and functionals share no zero. A gap that is reported also takes in k-points off these meshes
| Program | Functional | Cutoff (eV) | Cell | Å³/atom | k-points | Energy (eV) | Band edges on its mesh (eV) | Pressure (GPa) | Largest force (eV/Å) |
| --- | --- | --- | --- | --- | --- | --- | --- | --- | --- |
| Our DFT code | r2scan+rvv10 | 500 | Al2As2Xe2O10 | 14.519 | 17 | −27308.56243 | 4.4740 6.6857 | −0.275 | 0.0948 |
| Our DFT code | r2scan+rvv10 | 500 | Al2As2Xe2O10 | 14.519 | 57 | −27308.56261 | 4.4721 6.6898 | −0.275 | 0.0945 |
| Our DFT code | r2scan+rvv10 | 500 | Al2As2Xe2O10 | 14.519 | 17 | −27308.56243 | 4.4740 6.6857 |  |  |
| Our DFT code | r2scan+rvv10 | 500 | O30Al6As6Xe6 | 22.788 | 9 | −81923.77556 | 0.3520 2.5932 | −0.595 | 2.1235 |
| Our DFT code | r2scan+rvv10 | 500 | Al2As2Xe2O10 | 14.519 | 33 | −27308.56248 | 4.4740 6.6897 | −0.275 | 0.0947 |
| Our DFT code | r2scan+rvv10 | 500 | O20Al4As4Xe4 | 26.923 | 6 | −54615.58893 | −0.8727 1.4738 | −0.315 | 0.1443 |
| Our DFT code | r2scan+rvv10 | 500 | O20Al4As4Xe4 | 26.923 | 9 | −54615.59200 | −0.8731 1.4704 | −0.317 | 0.1434 |
| Our DFT code | r2scan+rvv10 | 500 | Xe8O40Al8As8 | 31.094 | 4 | −109225.37737 |  | −0.336 | 1.7088 |
| Our DFT code | r2scan+rvv10 | 500 | Xe8O40Al8As8 | 31.094 | 11 | −109225.46850 |  | −0.326 | 1.6750 |
| Our DFT code | r2scan+rvv10 | 500 | Xe8O40Al8As8 | 31.094 | 22 | −109225.46852 |  | −0.326 | 1.6750 |
| Our DFT code | r2scan+rvv10 | 500 | Al4As4Xe4O20 | 14.519 | 132 | −54617.12526 | 4.4703 6.6761 | −0.275 | 0.0945 |
| Our DFT code | r2scan+rvv10 | 500 | As10O50Al10Xe10 | 22.716 | 8 | −136528.95267 |  | 0.029 | 3.7873 |
| Our DFT code | r2scan+rvv10 | 500 | Al2As2Xe2O10 | 14.519 | 38 | −27308.56261 | 4.4577 6.6817 | −0.275 | 0.0945 |
| Our DFT code | r2scan+rvv10 | 500 | As10O50Al10Xe10 | 22.716 | 34 | −136529.00332 |  | 0.044 | 3.7605 |
| Our DFT code | r2scan+rvv10 | 500 | Al2As2Xe2O10 | 14.519 | 464 | −27308.56263 | 4.4740 6.6693 | −0.275 | 0.0945 |
| Our DFT code | r2scan+rvv10 | 500 | O50Al10Xe10As10 | 24.868 | 5 | −136526.83466 |  | −0.592 | 3.8173 |
| Our DFT code | r2scan+rvv10 | 500 | Al2As2Xe2O10 | 14.519 | 32 | −27308.56263 | 4.4353 6.6869 | −0.275 | 0.0945 |
| Our DFT code | r2scan+rvv10 | 500 | O30Al6Xe6As6 | 31.767 | 5 | −81920.95041 | −1.7925 −1.0521 | −0.010 | 1.5512 |
| Our DFT code | r2scan+rvv10 | 500 | O30Al6Xe6As6 | 31.767 | 10 | −81920.95044 | −1.7914 −1.0637 | −0.010 | 1.5513 |
| Our DFT code | r2scan+rvv10 | 500 | Al2As2Xe2O10 | 14.519 | 74 | −27308.56262 | 4.4740 6.6968 | −0.275 | 0.0945 |
| Our DFT code | r2scan+rvv10 | 500 | O30Al6As6Xe6 | 22.788 | 6 | −81924.14892 | 0.2879 2.5649 | −0.269 | 0.1033 |
| Our DFT code | r2scan+rvv10 | 500 | O30Al6As6Xe6 | 22.788 | 9 | −81924.15373 | 0.2876 2.5606 | −0.271 | 0.1016 |
| Our DFT code | r2scan+rvv10 | 500 | Al2As2Xe2O10 | 14.519 | 14 | −27308.56255 | 4.4606 6.6933 | −0.276 | 0.0946 |
